# A search for the first decomposition for F1-1: Ba12Zr2Ti2Si3Ge3Pb2O36

Its self-consistent runs, the preliminary ones and those for corrections included. Energies and band edges depend on the cutoff and k-points, and different programs and functionals share no zero
| Program | Functional | Cutoff (eV) | Cell | Å³/atom | k-points | Energy (eV) | Pressure (GPa) | Largest force (eV/Å) |
| --- | --- | --- | --- | --- | --- | --- | --- | --- |
| VASP | r2scan+rvv10 (spin) | 500 | Ba4Ge8O20 | 12.333 | 7 | −405.92536 |  | 0.2115 |
| VASP | r2scan+rvv10 | 600 | Ba4Ge8O20 | 12.179 | 6 | −406.00955 | −0.090 | 0.0362 |
| VASP | r2scan+rvv10 | 600 | Ba4Ge8O20 | 12.179 | 20 | −406.02058 | −0.094 | 0.0367 |
| VASP | r2scan+rvv10 (spin) | 500 | Ba8Si4O16 | 16.029 | 6 | −438.99417 |  | 0.0820 |
| VASP | r2scan+rvv10 | 600 | Ba8Si4O16 | 15.754 | 5 | −439.03793 | −0.018 | 0.0126 |
| VASP | r2scan+rvv10 | 600 | Ba8Si4O16 | 15.754 | 16 | −439.04045 | 0.002 | 0.0135 |
| VASP | r2scan+rvv10 (spin) | 500 | Ba1Ti1O3 | 13.040 | 16 | −77.00725 |  | 0.0569 |
| VASP | r2scan+rvv10 | 600 | Ba1Ti1O3 | 12.866 | 12 | −77.02328 | 0.108 | 0.0233 |
| VASP | r2scan+rvv10 | 600 | Ba1Ti1O3 | 12.866 | 58 | −77.02735 | 0.085 | 0.0378 |
| VASP | r2scan+rvv10 (spin) | 500 | Ba2Zr1Pb1O6 | 15.325 | 4 | −197.50011 |  | 0.0809 |
| VASP | r2scan+rvv10 | 600 | Ba2Zr1Pb1O6 | 15.136 | 4 | −197.52845 | 0.072 | 0.0059 |
| VASP | r2scan+rvv10 | 600 | Ba2Zr1Pb1O6 | 15.136 | 10 | −197.53703 | 0.057 | 0.0057 |
| VASP | r2scan+rvv10 (spin) | 500 | Ba4Ti2Si4O16 | 14.713 | 7 | −353.01723 |  | 0.1326 |
| VASP | r2scan+rvv10 | 600 | Ba4Ti2Si4O16 | 14.485 | 5 | −353.08670 | 0.007 | 0.0347 |
| VASP | r2scan+rvv10 | 600 | Ba4Ti2Si4O16 | 14.485 | 12 | −353.08763 | −0.016 | 0.0356 |
| VASP | r2scan+rvv10 (spin) | 500 | Ba4Ge4O12 | 17.052 | 8 | −282.76297 |  | 0.2383 |
| VASP | r2scan+rvv10 | 600 | Ba4Ge4O12 | 16.795 | 6 | −282.80753 | −0.051 | 0.0197 |
| VASP | r2scan+rvv10 | 600 | Ba4Ge4O12 | 16.795 | 22 | −282.80870 | −0.107 | 0.0203 |
| VASP | r2scan+rvv10 (spin) | 500 | Ba2Pb2O6 | 15.855 | 8 | −220.21707 |  | 0.0173 |
| VASP | r2scan+rvv10 | 600 | Ba2Pb2O6 | 15.652 | 8 | −220.22724 | 0.029 | 0.0036 |
| VASP | r2scan+rvv10 | 600 | Ba2Pb2O6 | 15.652 | 27 | −220.23679 | 0.024 | 0.0059 |
| VASP | r2scan+rvv10 (spin) | 500 | Ba6Si6O18 | 17.164 | 6 | −418.35463 |  | 0.1394 |
| VASP | r2scan+rvv10 | 600 | Ba6Si6O18 | 16.892 | 4 | −418.39605 | −0.021 | 0.0044 |
| VASP | r2scan+rvv10 | 600 | Ba6Si6O18 | 16.892 | 17 | −418.39730 | −0.021 | 0.0044 |
| VASP | r2scan+rvv10 (spin) | 500 | Ba3Zr2Pb1O9 | 15.170 | 6 | −284.82889 |  | 0.2131 |
| VASP | r2scan+rvv10 | 600 | Ba3Zr2Pb1O9 | 15.007 | 6 | −284.88534 | 0.060 | 0.0119 |
| VASP | r2scan+rvv10 | 600 | Ba3Zr2Pb1O9 | 15.007 | 17 | −284.89422 | 0.045 | 0.0168 |
| VASP | r2scan+rvv10 (spin) | 500 | Ba2Zr2O6 | 14.837 | 6 | −174.64725 |  | 0.0033 |
| VASP | r2scan+rvv10 | 600 | Ba2Zr2O6 | 14.758 | 6 | −174.67862 | 0.031 | 0.0013 |
| VASP | r2scan+rvv10 | 600 | Ba2Zr2O6 | 14.758 | 18 | −174.68770 | −0.022 | 0.0007 |
| VASP | r2scan+rvv10 (spin) | 500 | Ba4Ge4Pb4O16 | 17.490 | 6 | −538.71248 |  | 0.1952 |
| VASP | r2scan+rvv10 | 600 | Ba4Ge4Pb4O16 | 17.111 | 5 | −538.79450 | −0.003 | 0.0139 |
| VASP | r2scan+rvv10 | 600 | Ba4Ge4Pb4O16 | 17.111 | 16 | −538.79136 | −0.064 | 0.0136 |
| VASP | r2scan+rvv10 (spin) | 500 | Ba2Si4Pb2O12 | 15.720 | 10 | −326.93471 |  | 0.0719 |
| VASP | r2scan+rvv10 | 600 | Ba2Si4Pb2O12 | 15.427 | 6 | −326.95400 | 0.030 | 0.0047 |
| VASP | r2scan+rvv10 | 600 | Ba2Si4Pb2O12 | 15.427 | 22 | −326.95336 | 0.010 | 0.0042 |
| VASP | r2scan+rvv10 (spin) | 500 | Ba2Zr1Ti1O6 | 13.719 | 8 | −164.36157 |  | 0.0161 |
| VASP | r2scan+rvv10 | 600 | Ba2Zr1Ti1O6 | 13.629 | 4 | −164.37393 | 0.035 | 0.0001 |
| VASP | r2scan+rvv10 | 600 | Ba2Zr1Ti1O6 | 13.629 | 10 | −164.38678 | 0.005 | 0.0005 |
